# The removal of one atom for S1: Na2Cu4TeCl8

Its self-consistent runs, the preliminary ones and those for corrections included. Energies and band edges depend on the cutoff and k-points, and different programs and functionals share no zero
| Program | Functional | Cutoff (eV) | Cell | Å³/atom | k-points | Energy (eV) | Pressure (GPa) | Largest force (eV/Å) |
| --- | --- | --- | --- | --- | --- | --- | --- | --- |
| VASP | r2scan+rvv10 | 600 | Na4Cu7Te2Cl16 | 22.982 | 4 | −258.82965 | 0.344 | 0.6336 |
| VASP | r2scan+rvv10 (spin) | 600 | Na4Cu7Te2Cl16 | 22.982 | 4 | −258.88923 | 0.374 | 0.6458 |
| VASP | r2scan+rvv10 (spin) | 600 | Na4Cu7Te2Cl16 | 22.982 | 4 | −258.88921 | 0.381 | 0.6466 |
| VASP | r2scan+rvv10 (spin) | 600 | Na4Cu7Te2Cl16 | 22.796 | 4 | −259.10431 | 0.077 | 0.0240 |
| VASP | r2scan+rvv10 | 600 | Na4Cu7Te2Cl16 | 22.749 | 4 | −258.81465 | 0.355 | 0.5519 |
| VASP | r2scan+rvv10 (spin) | 600 | Na4Cu7Te2Cl16 | 22.749 | 4 | −258.88790 | 0.378 | 0.5129 |
| VASP | r2scan+rvv10 (spin) | 600 | Na4Cu7Te2Cl16 | 22.749 | 4 | −258.88786 | 0.367 | 0.5131 |
| VASP | r2scan+rvv10 (spin) | 600 | Na4Cu7Te2Cl16 | 22.653 | 4 | −259.03510 | −0.039 | 0.0342 |
| VASP | r2scan+rvv10 (spin) | 600 | Na4Cu7Te2Cl16 | 22.769 | 4 | −259.10485 | 0.027 | 0.0125 |
| VASP | r2scan+rvv10 (spin) | 600 | Na4Cu7Te2Cl16 | 22.764 | 4 | −259.10505 | 0.009 | 0.0390 |
| VASP | r2scan+rvv10 (spin) | 600 | Na4Cu7Te2Cl16 | 22.756 | 4 | −259.10513 | 0.016 | 0.0390 |
| VASP | r2scan+rvv10 (spin) | 600 | Na4Cu7Te2Cl16 | 22.769 | 4 | −259.10461 | −0.010 | 0.0262 |
| VASP | r2scan+rvv10 (spin) | 600 | Na4Cu7Te2Cl16 | 22.735 | 4 | −259.10442 | 0.032 | 0.0228 |
| VASP | r2scan+rvv10 (spin) | 600 | Na4Cu7Te2Cl16 | 22.766 | 4 | −259.10502 | 0.039 | 0.0129 |
| VASP | r2scan+rvv10 (spin) | 600 | Na4Cu7Te2Cl16 | 22.766 | 10 | −259.10033 | 0.068 | 0.0127 |
| VASP | r2scan+rvv10 | 600 | Na4Cu8Te2Cl16 | 22.057 | 4 | −269.62795 | −0.034 | 0.0104 |
| VASP | r2scan+rvv10 | 600 | Na4Cu8Te2Cl16 | 22.057 | 10 | −269.63192 | 0.086 | 0.0104 |
| VASP | r2scan+rvv10 (spin) | 600 | Na4Cu8Te2Cl16 | 22.128 | 4 | −269.62694 | 0.029 | 0.0243 |
| VASP | r2scan+rvv10 (spin) | 600 | Na4Cu8Te2Cl16 | 22.053 | 4 | −269.62731 | 0.024 | 0.0146 |
| VASP | r2scan+rvv10 | 600 | Na4Cu8Te2Cl16 | 22.128 | 10 | −269.63153 | 0.016 | 0.0263 |
| VASP | r2scan+rvv10 (spin) | 600 | Na4Cu7Te2Cl16 | 22.766 | 10 | −259.10035 | 0.037 | 0.0124 |
